# Thermal conductivity of the lattice: ErAs3O9, polymorph S6

The DFT runs are in VASP (r²SCAN+rVV10).

The nominal charges in ErAs3O9 are Er +3, As +5 and O -2.

Thermal conductivity of the lattice of polymorph S6, from three-phonon and isotope scattering in the learned potential (phono3py, relaxation times, with the terms between branches)
| T (K) | Mean over directions (W/(m K)) | Share from coherence between branches |
| --- | --- | --- |
| 100 | 18.0 | 1% |
| 200 | 8.42 | 5% |
| 300 | 5.69 | 12% |
| 600 | 3.32 | 27% |
| 900 | 2.58 | 38% |

At 300 K, in W/(m K)
| Mean | Error bar | Along a | Along b | Along c | Mean with 30 nm grains |
| --- | --- | --- | --- | --- | --- |
| 6 | ±5 | 7.39 | 7.39 | 2.30 | 3.32 |

Sources of the error bar of S6, added in quadrature
| Source | Arithmetic | Change (W/(m K)) |
| --- | --- | --- |
| Mesh, carried on to an endless one | (5.693 − 4.827)/(∛(75/48) − 1) | 5.399 |
| Range of the constants | 4.557 − 4.827 | −0.270 |
| The potential against DFT, in the particle part | 5.033 × (1.08²/1.03^3.5 − 1) | 0.261 |
| The potential against DFT, in the coherence | 0.660 × (1/√1.03 − 1) | −0.010 |

Diffusivity κ/C and effusivity √(κC) of S6, from the mean conductivity and the harmonic heat capacity
| T (K) | κ (W/(m K)) | C (MJ/(m³ K)) | Diffusivity (mm²/s) | Effusivity (W √s/(m² K)) |
| --- | --- | --- | --- | --- |
| 100 | 18.0 | 0.817 | 22.0 | 3840 |
| 300 | 5.69 | 2.47 | 2.30 | 3750 |
| 600 | 3.32 | 3.27 | 1.01 | 3290 |

The modes of S6 at 300 K, with medians weighted by the heat carried as particles
| Median frequency (THz) | Speed (km/s) | Lifetime (ps) | Mean free path (nm) |
| --- | --- | --- | --- |
| 2.3 | 2.60 | 9.9 | 21 |

Anharmonicity of S6
| T (K) | Width ÷ frequency, capped at 100%, mean by heat capacity | Heat capacity in overdamped modes | Anharmonic share of the rms force |
| --- | --- | --- | --- |
| 100 | 0.2% | 0.0% | 17% |
| 300 | 1.0% | 0.0% | 19% |
| 600 | 2.2% | 0.0% | 26% |

The potential's forces over r²SCAN+rVV10's, in a shaken cell of S6
| Part | Ratio | Rms miss |
| --- | --- | --- |
| Harmonic | 1.03 | 4% |
| Anharmonic | 1.08 | 8% |

Limits and warnings
The bar is the mean's alone, and covers the mesh and the range of the third-order constants, and the potential's difference from DFT. It doesn't cover the harmonic supercell's size, four-phonon scattering, the shift of frequencies with temperature or defects, which may matter more.
In S6 a coarser mesh changes the value at 300 K by −15%, so it isn't converged to better than that.
No separate long-range electric term is added to the phonons, so the splitting of longitudinal from transverse optical modes is missing at Γ and rough near it.
The values are for a perfect crystal, and assume that the phase survives at each temperature.

Wall time and hardware
The test of anharmonicity, the third-order constants and phono3py's three runs, in the learned potential, for S6 (52 atoms in the cell): 448 s on one H100 and 20 CPU cores, both shared with up to five other calculations.
Three self-consistent points with forces in r²SCAN+rVV10 (VASP, without symmetry), for S6 (52 atoms in the cell): 40 min on 16 CPU cores.


